# Searches of neighbouring compositions: LiErAlPbBr9

DFT here is VASP in r²SCAN+rVV10. “The potential” is a learned interatomic potential.

LiErAl2PbBr12, as DFT relaxed it:
P1; a 7.196, b 9.101, c 9.486, α 70.5, β 89.7, γ 71.8
Li 0.777 0.808 0.414
Er 0.476 0.856 0.820
Al 0.529 0.112 0.132
Al 0.964 0.334 0.583
Pb 0.082 0.598 0.850
Br 0.164 0.830 0.973
Br 0.850 0.055 0.219
Br 0.212 0.106 0.558
Br 0.443 0.640 0.697
Br 0.328 0.355 0.154
Br 0.777 0.903 0.638
Br 0.081 0.556 0.475
Br 0.946 0.300 0.834
Br 0.677 0.374 0.458
Br 0.436 0.892 0.275
Br 0.753 0.635 0.045
Br 0.507 0.144 0.875
Li has 4 Br at 2.53–2.59 Å; Er has 6 Br at 2.68–2.92 Å; Al has 4 Br at 2.26–2.36 Å; Pb has 6 Br at 2.93–3.21 Å.

The relaxation of LiErAl2PbBr12 on the coarser k-mesh, printed by the script:
step   energy/eV  volume/Å³  force/(eV/Å)  pressure/GPa  cycles
   1  -288.46839    548.935        0.1636         0.376      11
   2  -288.46637    559.985         0.163          0.15      12
   3  -288.48119    552.797        0.0254         0.016      10
   4  -288.48124    552.549        0.0256         0.006      11
   5  -288.48153    552.584        0.0129         0.027      11

VASP's OSZICAR for LiErAl2PbBr12, on the final 4×3×3 k-mesh:
       N       E                     dE             d eps       ncg     rms          rms(c)
DAV:   1    -0.288497356328E+03   -0.28850E+03   -0.27994E+00  4824   0.985E+00    0.250E+00
DAV:   2    -0.288483041946E+03    0.14314E-01   -0.13373E-01  4796   0.196E+00    0.173E+00
DAV:   3    -0.288482798398E+03    0.24355E-03   -0.73452E-02  4836   0.124E+00    0.503E-01
DAV:   4    -0.288482010958E+03    0.78744E-03   -0.10246E-02  4856   0.445E-01    0.254E-01
DAV:   5    -0.288481982028E+03    0.28930E-04   -0.15451E-03  5192   0.188E-01    0.656E-02
DAV:   6    -0.288482007485E+03   -0.25457E-04   -0.39278E-04  4852   0.739E-02    0.420E-02
DAV:   7    -0.288482036075E+03   -0.28590E-04   -0.55824E-05  4364   0.343E-02    0.127E-02
DAV:   8    -0.288482031019E+03    0.50561E-05   -0.31412E-06  2400   0.167E-02
   1 F= -.28848203E+03 E0= -.28848203E+03  d E =-.603402-103

Li2Er2AlPb2Br15, as DFT relaxed it:
P1; a 7.084, b 7.139, c 16.250, α 81.4, β 86.0, γ 60.9
Li 0.564 0.997 0.375
Li 0.584 0.228 0.646
Er 0.550 0.453 0.029
Er 0.215 0.117 0.028
Al 0.221 0.661 0.369
Pb 0.199 0.939 0.627
Pb 0.867 0.583 0.650
Br 0.229 0.583 0.515
Br 0.574 0.974 0.530
Br 0.838 0.317 0.533
Br 0.524 0.537 0.736
Br 0.887 0.386 0.128
Br 0.875 0.916 0.744
Br 0.236 0.751 0.124
Br 0.240 0.458 0.932
Br 0.257 0.196 0.731
Br 0.221 0.987 0.335
Br 0.523 0.112 0.127
Br 0.528 0.818 0.934
Br 0.910 0.686 0.321
Br 0.878 0.182 0.931
Br 0.527 0.378 0.322
Li has 4 or 5 Br at 2.50–2.82 Å; Er has 6 Br at 2.76–2.79 Å; Al has 4 Br at 2.31–2.34 Å; Pb has 6 Br at 2.85–3.27 Å.

The relaxation of Li2Er2AlPb2Br15 on the coarser k-mesh, printed by the script:
step   energy/eV  volume/Å³  force/(eV/Å)  pressure/GPa  cycles
   1  -424.03161    709.904         0.178          0.31      11
   2  -424.02477    724.189        0.1733         0.081      10
   3  -424.04993    709.833        0.0213         0.038      10

VASP's OSZICAR for Li2Er2AlPb2Br15, on the final 4×4×2 k-mesh:
       N       E                     dE             d eps       ncg     rms          rms(c)
DAV:   1    -0.424368653038E+03   -0.42437E+03   -0.49562E+00  7664   0.128E+01    0.321E+00
DAV:   2    -0.424100479537E+03    0.26817E+00   -0.63621E-01  8576   0.523E+00    0.176E+00
DAV:   3    -0.424066611064E+03    0.33868E-01   -0.34405E-01  8152   0.268E+00    0.109E+00
DAV:   4    -0.424066853880E+03   -0.24282E-03   -0.48997E-02  7778   0.102E+00    0.878E-01
DAV:   5    -0.424066957211E+03   -0.10333E-03   -0.74582E-03  7664   0.577E-01    0.932E-02
DAV:   6    -0.424066923721E+03    0.33490E-04   -0.35223E-03  8058   0.216E-01    0.112E-01
DAV:   7    -0.424066896480E+03    0.27240E-04   -0.27869E-04  7496   0.849E-02    0.945E-02
DAV:   8    -0.424066871087E+03    0.25393E-04   -0.12346E-04  7402   0.568E-02    0.375E-02
DAV:   9    -0.424066865047E+03    0.60403E-05   -0.88474E-05  7216   0.557E-02    0.265E-02
DAV:  10    -0.424066859902E+03    0.51453E-05   -0.12659E-05  3834   0.331E-02
   1 F= -.42406686E+03 E0= -.42406686E+03  d E =-.536583E-25

Li2Er2Al2PbBr16, as DFT relaxed it:
P1; a 7.750, b 9.424, c 10.647, α 82.3, β 75.7, γ 76.4
Li 0.040 0.651 0.884
Li 0.540 0.684 0.924
Er 0.527 0.543 0.284
Er 0.458 0.454 0.673
Al 0.182 0.967 0.238
Al 0.837 0.016 0.732
Pb 0.449 0.255 0.043
Br 0.294 0.567 0.120
Br 0.694 0.419 0.834
Br 0.771 0.640 0.082
Br 0.174 0.377 0.861
Br 0.645 0.256 0.245
Br 0.333 0.732 0.748
Br 0.130 0.215 0.267
Br 0.839 0.771 0.712
Br 0.412 0.847 0.347
Br 0.565 0.136 0.665
Br 0.315 0.957 0.015
Br 0.819 0.024 0.952
Br 0.735 0.514 0.466
Br 0.250 0.482 0.492
Br 0.932 0.871 0.309
Br 0.076 0.104 0.612
Li has 4 or 6 Br at 2.57–3.00 Å; Er has 6 Br at 2.70–2.92 Å; Al has 4 Br at 2.25–2.37 Å; Pb has 7 Br at 2.93–3.28 Å.

The relaxation of Li2Er2Al2PbBr16 on the coarser k-mesh, printed by the script:
step   energy/eV  volume/Å³  force/(eV/Å)  pressure/GPa  cycles
   1  -390.21111    724.638        0.1387         0.323      10
   2  -390.20926    739.225        0.1348         0.076      10
   3  -390.22705    730.061        0.0127         0.021       9

VASP's OSZICAR for Li2Er2Al2PbBr16, on the final 3×3×3 k-mesh:
       N       E                     dE             d eps       ncg     rms          rms(c)
DAV:   1    -0.390271011063E+03   -0.39027E+03   -0.38858E+00  4784   0.105E+01    0.290E+00
DAV:   2    -0.390247777427E+03    0.23234E-01   -0.24589E-01  5632   0.309E+00    0.198E+00
DAV:   3    -0.390243039014E+03    0.47384E-02   -0.11099E-01  5200   0.127E+00    0.708E-01
DAV:   4    -0.390241348515E+03    0.16905E-02   -0.18449E-02  5384   0.554E-01    0.333E-01
DAV:   5    -0.390241330868E+03    0.17647E-04   -0.23398E-03  5312   0.197E-01    0.984E-02
DAV:   6    -0.390241321491E+03    0.93773E-05   -0.55307E-04  5552   0.989E-02    0.780E-02
DAV:   7    -0.390241336593E+03   -0.15102E-04   -0.13184E-04  4568   0.438E-02    0.250E-02
DAV:   8    -0.390241337485E+03   -0.89197E-06   -0.17217E-05  2696   0.247E-02
   1 F= -.39024134E+03 E0= -.39024134E+03  d E =-.804505-132

Li2ErAl2Pb2Br15, as DFT relaxed it:
P1; a 7.039, b 7.094, c 16.662, α 96.3, β 92.1, γ 119.6
Li 0.739 0.493 0.989
Li 0.981 0.361 0.642
Er 0.646 0.693 0.645
Al 0.516 0.169 0.304
Al 0.064 0.149 0.977
Pb 0.122 0.561 0.226
Pb 0.312 0.023 0.632
Br 0.287 0.362 0.545
Br 0.660 0.985 0.544
Br 0.915 0.617 0.545
Br 0.340 0.717 0.738
Br 0.087 0.178 0.117
Br 0.688 0.412 0.737
Br 0.463 0.987 0.172
Br 0.059 0.449 0.937
Br 0.990 0.064 0.736
Br 0.505 0.488 0.325
Br 0.789 0.580 0.139
Br 0.744 0.824 0.930
Br 0.865 0.244 0.351
Br 0.368 0.138 0.934
Br 0.240 0.918 0.372
Li has 4 or 6 Br at 2.47–2.80 Å; Er has 6 Br at 2.76–2.77 Å; Al has 4 Br at 2.29–2.34 Å; Pb has 5 or 6 Br at 2.78–3.15 Å.

The relaxation of Li2ErAl2Pb2Br15 on the coarser k-mesh, printed by the script:
step   energy/eV  volume/Å³  force/(eV/Å)  pressure/GPa  cycles
   1  -393.71653     712.62        0.2026         0.404      11
   2  -393.71407     726.96        0.1984         0.195      10
   3  -393.73339     715.59        0.0149         0.024      10

VASP's OSZICAR for Li2ErAl2Pb2Br15, on the final 4×4×2 k-mesh:
       N       E                     dE             d eps       ncg     rms          rms(c)
DAV:   1    -0.393748713610E+03   -0.39375E+03   -0.34979E+00  5832   0.105E+01    0.272E+00
DAV:   2    -0.393733346899E+03    0.15367E-01   -0.28577E-01  7752   0.320E+00    0.186E+00
DAV:   3    -0.393730120538E+03    0.32264E-02   -0.98216E-02  6672   0.136E+00    0.627E-01
DAV:   4    -0.393728625748E+03    0.14948E-02   -0.15150E-02  7216   0.510E-01    0.246E-01
DAV:   5    -0.393728534615E+03    0.91132E-04   -0.25343E-03  6998   0.182E-01    0.747E-02
DAV:   6    -0.393728517181E+03    0.17434E-04   -0.41120E-04  7318   0.901E-02    0.414E-02
DAV:   7    -0.393728534214E+03   -0.17032E-04   -0.82741E-05  5954   0.383E-02    0.104E-02
DAV:   8    -0.393728533500E+03    0.71406E-06   -0.71993E-06  3112   0.210E-02
   1 F= -.39372853E+03 E0= -.39372853E+03  d E =-.137221E-84

Al2PbBr8, as DFT relaxed it:
Pc; a 7.373, b 7.241, c 14.113, α 90.0, β 91.0, γ 90.0
Al 2a 0.824 0.050 0.421
Al 2a 0.329 0.448 0.222
Pb 2a 0.881 0.199 0.165
Br 2a 0.345 0.602 0.360
Br 2a 0.279 0.133 0.245
Br 2a 0.595 0.006 0.528
Br 2a 0.091 0.033 0.998
Br 2a 0.836 0.353 0.370
Br 2a 0.581 0.490 0.126
Br 2a 0.088 0.553 0.126
Br 2a 0.785 0.134 0.789
Al has 4 Br at 2.25–2.34 Å; Pb has 7 Br at 3.04–3.20 Å.

The relaxation of Al2PbBr8 on the coarser k-mesh, printed by the script:
step   energy/eV  volume/Å³  force/(eV/Å)  pressure/GPa  cycles
   1   -373.4889     813.65        0.1621        -0.702       8
   2  -373.54036    797.467        0.1557        -0.589       9
   3  -373.59538    777.413         0.112        -0.403       9
   4  -373.62661     745.24        0.0213         0.093      10
   5  -373.63028    753.279        0.0148         0.024      10

VASP's OSZICAR for Al2PbBr8, on the final 3×3×2 k-mesh:
       N       E                     dE             d eps       ncg     rms          rms(c)
DAV:   1    -0.373701461400E+03   -0.37370E+03   -0.33666E+00  2112   0.915E+00    0.269E+00
DAV:   2    -0.373658651842E+03    0.42810E-01   -0.26323E-01  2568   0.228E+00    0.204E+00
DAV:   3    -0.373661896307E+03   -0.32445E-02   -0.17644E-01  2472   0.138E+00    0.637E-01
DAV:   4    -0.373654794978E+03    0.71013E-02   -0.37099E-02  2432   0.596E-01    0.412E-01
DAV:   5    -0.373655315722E+03   -0.52074E-03   -0.32387E-03  2440   0.199E-01    0.216E-01
DAV:   6    -0.373655123647E+03    0.19208E-03   -0.33320E-04  2416   0.991E-02    0.126E-01
DAV:   7    -0.373655156700E+03   -0.33053E-04   -0.61468E-05  2136   0.218E-02    0.878E-02
DAV:   8    -0.373655157301E+03   -0.60085E-06   -0.90190E-06  1352   0.136E-02
   1 F= -.37365516E+03 E0= -.37365516E+03  d E =-.705620E-60

The lowest states of the two searches for Li2Er2Al2PbBr16, in the potential:
group  atoms  Å³/atom  meV/atom
P1        23    31.51       0.0
P1        46    31.51       2.6
P1        46    31.56       2.9
P1        46    31.56       3.0
P1        46    31.57       3.0
P1        46    31.54       3.2
P1        46    31.66       3.2
P1        23    31.20       5.7
P1        46    31.72       7.2
P1        23    30.97       7.3
P1        46    31.77       7.8
P1        46    31.40       8.9

The lowest of them:
P1; a 7.693, b 9.414, c 10.647, α 82.4, β 75.9, γ 76.5
Li 0.042 0.650 0.884
Li 0.542 0.684 0.922
Er 0.529 0.544 0.284
Er 0.460 0.452 0.672
Al 0.180 0.967 0.238
Al 0.837 0.015 0.733
Pb 0.446 0.258 0.044
Br 0.294 0.566 0.119
Br 0.694 0.417 0.836
Br 0.771 0.643 0.080
Br 0.173 0.377 0.860
Br 0.647 0.256 0.242
Br 0.335 0.731 0.749
Br 0.132 0.213 0.269
Br 0.840 0.771 0.713
Br 0.410 0.846 0.348
Br 0.565 0.136 0.665
Br 0.313 0.958 0.017
Br 0.815 0.025 0.951
Br 0.739 0.513 0.467
Br 0.250 0.481 0.491
Br 0.929 0.872 0.308
Br 0.077 0.103 0.613
Li has 4 or 6 Br at 2.55–2.97 Å; Er has 6 Br at 2.71–2.91 Å; Al has 4 Br at 2.24–2.36 Å; Pb has 7 Br at 2.90–3.30 Å.

The lowest states of the two searches for Li2ErAl2Pb2Br15, in the potential:
group  atoms  Å³/atom  meV/atom
P1        22    32.39       0.0
P1        22    32.44       0.0
P1        44    32.37       0.1
P1        22    32.42       0.3
P1        22    32.43       0.3
P1        22    32.54       0.7
P1        22    32.57       4.5
P1        22    32.68       4.8
P1        22    32.90       5.9
P1        44    33.04       6.5
P1        44    33.00       6.6
P1        44    32.85       6.8

The lowest of them:
P1; a 7.037, b 7.091, c 16.610, α 96.2, β 92.1, γ 119.6
Li 0.742 0.496 0.992
Li 0.980 0.360 0.641
Er 0.646 0.692 0.644
Al 0.517 0.170 0.305
Al 0.063 0.148 0.977
Pb 0.127 0.564 0.226
Pb 0.312 0.023 0.633
Br 0.285 0.359 0.545
Br 0.658 0.987 0.544
Br 0.918 0.619 0.545
Br 0.339 0.715 0.737
Br 0.079 0.174 0.117
Br 0.690 0.412 0.736
Br 0.460 0.991 0.173
Br 0.052 0.443 0.936
Br 0.989 0.064 0.735
Br 0.502 0.486 0.327
Br 0.793 0.581 0.142
Br 0.751 0.820 0.928
Br 0.865 0.248 0.350
Br 0.371 0.146 0.935
Br 0.243 0.915 0.372
Li has 4 or 6 Br at 2.47–2.79 Å; Er has 6 Br at 2.76–2.77 Å; Al has 4 Br at 2.28–2.33 Å; Pb has 5 or 6 Br at 2.75–3.14 Å.

The lowest states of the two searches for Li2Er2AlPb2Br15, in the potential:
group  atoms  Å³/atom  meV/atom
P1        22    32.27       0.0
P1        22    32.29       0.2
P1        22    32.34       0.7
P1        44    32.19       0.7
P1        22    32.34       1.1
P1        22    32.40       1.4
P1        22    31.64       2.4
P1        22    31.64       2.6
P1        22    31.70       2.7
P1        22    31.71       3.1
P1        22    31.73       3.2
P1        22    31.77       3.2

The lowest of them:
P1; a 7.087, b 7.151, c 16.185, α 81.5, β 86.1, γ 61.1
Li 0.567 0.997 0.378
Li 0.584 0.226 0.644
Er 0.551 0.454 0.027
Er 0.215 0.117 0.027
Al 0.223 0.659 0.371
Pb 0.195 0.941 0.632
Pb 0.864 0.584 0.649
Br 0.234 0.583 0.517
Br 0.570 0.976 0.533
Br 0.842 0.312 0.534
Br 0.528 0.534 0.734
Br 0.888 0.384 0.127
Br 0.870 0.917 0.744
Br 0.237 0.751 0.122
Br 0.242 0.457 0.930
Br 0.254 0.202 0.731
Br 0.230 0.979 0.336
Br 0.522 0.114 0.126
Br 0.526 0.820 0.931
Br 0.910 0.690 0.324
Br 0.877 0.185 0.929
Br 0.521 0.376 0.323
Li has 4 or 5 Br at 2.48–2.76 Å; Er has 6 Br at 2.77–2.79 Å; Al has 4 Br at 2.30–2.33 Å; Pb has 6 Br at 2.82–3.28 Å.

The lowest states of the two searches for LiEr2Al2Pb2Br17, in the potential:
group  atoms  Å³/atom  meV/atom
P1        24    34.13       0.0
P1        24    33.78       0.1
P1        24    34.01       0.2
P1        24    34.02       0.2
P1        48    32.62       0.5
P1        48    32.65       0.6
P1        24    33.21       3.2
P1        48    33.12       3.5
P1        48    33.85       5.4
P1        24    33.77       5.4
P1        24    32.97       6.5
P1        48    34.17       6.9

The lowest of them:
P1; a 6.851, b 10.428, c 11.577, α 87.3, β 87.4, γ 82.9
Li 0.791 0.435 0.598
Er 0.967 0.251 0.293
Er 0.021 0.895 0.242
Al 0.672 0.226 0.789
Al 0.509 0.714 0.744
Pb 0.539 0.951 0.988
Pb 0.412 0.563 0.150
Br 0.415 0.239 0.927
Br 0.712 0.692 0.905
Br 0.084 0.362 0.475
Br 0.693 0.780 0.207
Br 0.548 0.266 0.610
Br 0.864 0.032 0.426
Br 0.285 0.573 0.772
Br 0.584 0.365 0.311
Br 0.847 0.022 0.808
Br 0.305 0.070 0.244
Br 0.843 0.109 0.109
Br 0.703 0.679 0.579
Br 0.226 0.683 0.348
Br 0.063 0.436 0.129
Br 0.367 0.927 0.745
Br 0.885 0.374 0.812
Br 0.179 0.804 0.033
Li has 4 Br at 2.47–2.62 Å; Er has 6 Br at 2.65–2.86 Å; Al has 4 Br at 2.26–2.35 Å; Pb has 5 or 8 Br at 2.84–3.51 Å.

The lowest states of the two searches for LiErAlPb2Br11, in the potential:
group  atoms  Å³/atom  meV/atom
P1        16    31.11       0.0
P1        16    32.22       2.6
P1        16    31.80       3.3
P1        32    32.06       3.7
P1        16    31.08       4.5
P1        32    31.17       5.4
P1        16    32.64       6.1
P1        32    30.86       6.2
P1        32    32.37       6.2
P1        16    32.29       6.3
P1        16    33.54       6.6
P1        16    32.82       7.1

The lowest of them:
P1; a 7.777, b 7.852, c 8.928, α 105.5, β 90.4, γ 107.8
Li 0.258 0.246 0.512
Er 0.315 0.804 0.575
Al 0.958 0.307 0.985
Pb 0.774 0.462 0.664
Pb 0.423 0.945 0.152
Br 0.532 0.705 0.755
Br 0.432 0.182 0.725
Br 0.086 0.448 0.443
Br 0.589 0.837 0.375
Br 0.258 0.467 0.058
Br 0.787 0.506 0.025
Br 0.847 0.071 0.100
Br 0.091 0.806 0.813
Br 0.529 0.318 0.347
Br 0.123 0.899 0.357
Br 0.925 0.167 0.716
Li has 4 Br at 2.54–2.58 Å; Er has 6 Br at 2.73–2.83 Å; Al has 4 Br at 2.28–2.34 Å; Pb has 4 or 7 Br at 2.81–3.21 Å.

The lowest states of the two searches for LiErAl2PbBr12, in the potential:
group  atoms  Å³/atom  meV/atom
P1        17    32.29       0.0
P1        17    32.59       1.6
P1        17    30.93       1.9
P1        17    31.70       1.9
P1        17    31.10       5.3
P1        17    31.10       5.3
P1        17    32.49       6.0
P1        17    32.23       6.2
P1        17    32.90      10.0
P1        17    31.94      10.1
P1        17    31.39      10.8
P1        17    32.79      11.4

The lowest of them:
P1; a 7.187, b 9.081, c 9.454, α 70.6, β 89.7, γ 71.6
Li 0.779 0.808 0.412
Er 0.475 0.858 0.819
Al 0.530 0.113 0.132
Al 0.964 0.335 0.582
Pb 0.081 0.600 0.854
Br 0.161 0.830 0.974
Br 0.851 0.055 0.219
Br 0.212 0.106 0.557
Br 0.439 0.640 0.697
Br 0.329 0.354 0.156
Br 0.778 0.900 0.638
Br 0.080 0.555 0.474
Br 0.946 0.301 0.833
Br 0.677 0.373 0.457
Br 0.439 0.892 0.275
Br 0.752 0.636 0.045
Br 0.508 0.144 0.876
Li has 4 Br at 2.51–2.58 Å; Er has 6 Br at 2.68–2.90 Å; Al has 4 Br at 2.25–2.35 Å; Pb has 6 Br at 2.89–3.22 Å.
